# Phonons of Sn in DFT: Ba4SnW3O14

Calculated with VASP (r²SCAN+rVV10) and phonopy.

## The displacements

| Run | Atom | Displacement (Å) | Energy above the undisplaced cell (meV) | Restoring force over displacement (eV/Å²) | Electronic steps |
| --- | --- | --- | --- | --- | --- |
| 1 | Sn 1 | 0.0190 0.0000 0.0063 | 1.60 | 8.061 | 20 |
| 2 | Sn 1 | −0.0190 −0.0000 −0.0063 | 1.67 | 8.144 | 15 |

## The run that the report quotes

```
DAV:   9    -0.631974962422E+03    0.13340E-03   -0.33854E-05  6912   0.590E-01    0.490E-02
DAV:  10    -0.631974890903E+03    0.71519E-04   -0.52853E-05 10920   0.147E-01    0.220E-02
DAV:  11    -0.631974893488E+03   -0.25859E-05   -0.58933E-06  5912   0.944E-02    0.206E-02
DAV:  12    -0.631974885183E+03    0.83050E-05   -0.78963E-07  3824   0.585E-02    0.141E-02
DAV:  13    -0.631974879674E+03    0.55093E-05   -0.22329E-06  3736   0.280E-01    0.758E-03
DAV:  14    -0.631974883962E+03   -0.42880E-05   -0.67774E-06  4928   0.439E-02    0.689E-03
DAV:  15    -0.631974884052E+03   -0.89720E-07   -0.26379E-06  3840   0.203E-02
   1 F= -.63197488E+03 E0= -.63197180E+03  d E =-.616890E-02
```

```
  FREE ENERGIE OF THE ION-ELECTRON SYSTEM (eV)
  ---------------------------------------------------
  free  energy   TOTEN  =      -631.97488405 eV

  energy  without entropy=     -631.96871515  energy(sigma->0) =     -631.97179960
 POSITION                                       TOTAL-FORCE (eV/Angst)
 -----------------------------------------------------------------------------------
      9.79244      0.00000      3.26415         0.155564     -0.004777      0.050558
      9.81141      3.27047      6.54094         0.006327     -0.001581     -0.001358
      9.81141      6.54094      9.81141         0.000896     -0.001513     -0.003956
      3.27047      0.00000      3.27047        -0.002126     -0.001514     -0.003507
      3.27047      3.27047      6.54094         0.003991     -0.000078     -0.004824
      6.54094     -0.00000      6.54094        -0.000096     -0.002180     -0.002455
      6.54094      3.27047      9.81141        -0.002431     -0.000371      0.000935
      9.81141      0.00000      9.81141         0.003977     -0.001194      0.001418
      9.81141      6.54094      3.27047        -0.001821     -0.000839     -0.000602
      3.27047     -0.00000      9.81141        -0.000946     -0.003471     -0.002222
      3.27047      6.54094      3.27047         0.000760      0.000601     -0.002704
      6.54094      3.27047      3.27047        -0.000360     -0.004329      0.001152
      6.54094      6.54094      6.54094        -0.001336     -0.000540     -0.001714
      1.63524      1.63523      1.63524        -0.048121     -0.039380     -0.039903
     11.44665      4.90570      8.17617        -0.003294      0.001438      0.002376
      8.17618     -1.63523     11.44665        -0.050957      0.042735     -0.041528
      4.90571      1.63524      4.90570        -0.002015      0.001150      0.001216
      4.90571      4.90570      8.17618        -0.029912      0.021728      0.020620
      8.17617      1.63523      8.17618        -0.000899      0.003145     -0.000395
      8.17618      4.90571     11.44665         0.000571      0.001308      0.001386
      1.63523      1.63523      8.17618         0.000200      0.002060      0.001117
     11.44664      8.17618      4.90570        -0.026642     -0.019085      0.022036
      4.90571      4.90570      1.63524        -0.000211      0.002276      0.000261
      4.90570      8.17618      4.90571        -0.001630      0.001915     -0.001473
      8.17618      4.90571      4.90571         0.000774     -0.000176      0.000682
      4.90571     -1.63524      8.17617        -0.000262      0.002670      0.002885
 -----------------------------------------------------------------------------------
    total drift:                               -0.007860     -0.011426      0.002571
```

## Frequencies at the wave vectors that the supercell holds, in THz

(−0.154, 0.308, 0.231): 1.28 1.61 3.34 4.95 5.48 5.53

(−0.231, 0.462, −0.154): 1.39 1.73 3.45 4.70 5.55 5.58

Further known sources of error: the electrons' incomplete convergence; the cell's limited size.
